# A search for the first reaction for S6: CoSn4S2N2O12

Its self-consistent runs, the preliminary ones and those for corrections included. Energies and band edges depend on the cutoff and k-points, and different programs and functionals share no zero
| Program | Functional | Cutoff (eV) | Cell | Å³/atom | k-points | Energy (eV) | Pressure (GPa) | Largest force (eV/Å) |
| --- | --- | --- | --- | --- | --- | --- | --- | --- |
| VASP | r2scan+rvv10 (spin) | 500 | N4 | 22.291 | 15 | −36.05273 |  | 0.8849 |
| VASP | r2scan+rvv10 | 600 | N4 | 20.298 | 9 | −36.10098 | 0.019 | 0.0264 |
| VASP | r2scan+rvv10 | 600 | N4 | 20.013 | 9 | −36.10137 | 0.050 | 0.0315 |
| VASP | r2scan+rvv10 | 600 | N4 | 20.013 | 39 | −36.10162 | −0.013 | 0.0309 |
| VASP | r2scan+rvv10 (spin) | 500 | Co4S8 | 14.048 | 6 | −124.21548 |  | 0.1117 |
| VASP | r2scan+rvv10 (spin) | 600 | Co4S8 | 13.936 | 8 | −124.44558 | −0.133 | 0.0024 |
| VASP | r2scan+rvv10 | 500 | Co4S8 | 13.936 | 15 | −122.86960 |  | 0.4805 |
| VASP | r2scan+rvv10 (spin) | 500 | Co4S8 | 13.936 | 15 | −124.26033 |  | 0.0087 |
| VASP | r2scan+rvv10 (spin) | 500 | Co4S8 | 13.936 | 35 | −123.89811 |  | 0.2230 |
| VASP | r2scan+rvv10 (spin) | 500 | Co8S16 | 13.936 | 14 | −247.52652 |  | 0.1661 |
| VASP | r2scan+rvv10 (spin) | 500 | Co4S8 | 15.904 | 15 | −123.17196 |  | 0.5692 |
| VASP | r2scan+rvv10 (spin) | 500 | Co4S8 | 15.904 | 35 | −122.94404 |  | 0.7865 |
| VASP | r2scan+rvv10 (spin) | 500 | Co8S16 | 15.904 | 14 | −245.49771 |  | 0.5602 |
| VASP | r2scan+rvv10 (spin) | 600 | Co4S8 | 13.936 | 22 | −124.42160 | −0.118 | 0.0097 |
| VASP | r2scan+rvv10 (spin) | 500 | Sn2O4 | 12.091 | 15 | −83.33456 |  | 0.0493 |
| VASP | r2scan+rvv10 | 600 | Sn2O4 | 12.022 | 12 | −83.33614 | −0.017 | 0.0026 |
| VASP | r2scan+rvv10 | 600 | Sn2O4 | 12.022 | 42 | −83.34061 | 0.068 | 0.0047 |
| VASP | r2scan+rvv10 (spin) | 500 | Co4S6O24 | 12.413 | 4 | −284.83486 |  | 0.7709 |
| VASP | r2scan+rvv10 (spin) | 600 | Co4S6O24 | 12.573 | 4 | −286.02708 | 0.018 | 0.0254 |
| VASP | r2scan+rvv10 (spin) | 600 | Co4S6O24 | 12.573 | 13 | −286.02690 | −0.108 | 0.0249 |
| VASP | r2scan+rvv10 | 500 | Co4S6O24 | 12.573 | 6 | −282.85403 |  | 1.0665 |
| VASP | r2scan+rvv10 (spin) | 500 | Co4S6O24 | 12.573 | 6 | −285.72194 |  | 0.0280 |
| VASP | r2scan+rvv10 (spin) | 500 | Co4S6O24 | 12.573 | 6 | −285.71690 |  | 0.0671 |
| VASP | r2scan+rvv10 (spin) | 500 | Co4S6O24 | 12.573 | 6 | −285.86863 |  | 0.0945 |
| VASP | r2scan+rvv10 (spin) | 500 | Co4S6O24 | 12.573 | 6 | −285.86251 |  | 0.0787 |
| VASP | r2scan+rvv10 | 600 | Co4S6O24 | 11.500 | 4 | −284.59204 | −0.064 | 0.0124 |
| VASP | r2scan+rvv10 (spin) | 600 | Co4S6O24 | 12.573 | 13 | −286.17321 | −0.264 | 0.0906 |
| VASP | r2scan+rvv10 | 600 | Co4S6O24 | 11.500 | 13 | −284.59343 | −0.111 | 0.0126 |
| VASP | r2scan+rvv10 (spin) | 500 | Sn4S6O24 | 15.006 | 4 | −332.94547 |  | 0.1869 |
| VASP | r2scan+rvv10 | 600 | Sn4S6O24 | 13.463 | 4 | −333.37970 | −0.091 | 0.0116 |
| VASP | r2scan+rvv10 | 600 | Sn4S6O24 | 13.383 | 4 | −333.38032 | 0.046 | 0.0088 |
| VASP | r2scan+rvv10 | 600 | Sn4S6O24 | 13.383 | 14 | −333.38139 | −0.006 | 0.0095 |
| VASP | r2scan+rvv10 | 600 | O1H2 | 650.000 | 1 | −15.06425 | −0.002 | 0.0013 |
| VASP | r2scan+rvv10 | 600 | O1H2 | 650.000 | 1 | −15.06427 | −0.002 | 0.0012 |
| VASP | r2scan+rvv10 (spin) | 500 | H24O12 | 7.553 | 6 | −189.25167 |  | 0.1471 |
| VASP | r2scan+rvv10 | 600 | H24O12 | 7.623 | 6 | −189.36404 | 0.038 | 0.0118 |
| VASP | r2scan+rvv10 | 600 | H24O12 | 7.623 | 16 | −189.36341 | −0.243 | 0.0126 |
| VASP | r2scan+rvv10 (spin) | 500 | H24O12 | 7.799 | 6 | −189.14530 |  | 0.1302 |
| VASP | r2scan+rvv10 | 600 | H24O12 | 7.701 | 6 | −189.29032 | 0.011 | 0.0062 |
| VASP | r2scan+rvv10 | 600 | H24O12 | 7.701 | 18 | −189.29003 | −0.193 | 0.0065 |
| VASP | r2scan+rvv10 (spin) | 500 | H8O4 | 6.227 | 12 | −63.04217 |  | 0.1829 |
| VASP | r2scan+rvv10 | 600 | H8O4 | 6.064 | 12 | −63.09340 | 0.126 | 0.0226 |
| VASP | r2scan+rvv10 | 600 | H8O4 | 6.064 | 40 | −63.09294 | −0.169 | 0.0225 |
| VASP | r2scan+rvv10 (spin) | 500 | Co6O8 | 9.299 | 8 | −144.51949 |  | 2.2660 |
| VASP | r2scan+rvv10 (spin) | 600 | Co6O8 | 10.118 | 8 | −146.25480 | 0.185 | 0.0131 |
| VASP | r2scan+rvv10 | 500 | Co6O8 | 10.118 | 10 | −143.60257 |  | 1.1182 |
| VASP | r2scan+rvv10 (spin) | 500 | Co6O8 | 10.118 | 10 | −146.04806 |  | 0.0363 |
| VASP | r2scan+rvv10 (spin) | 500 | Co6O8 | 10.118 | 10 | −147.43655 |  | 2.3383 |
| VASP | r2scan+rvv10 (spin) | 500 | Co6O8 | 10.118 | 18 | −146.40440 |  | 0.2384 |
| VASP | r2scan+rvv10 (spin) | 500 | Co6O8 | 10.118 | 10 | −146.95615 |  | 0.2583 |
| VASP | r2scan+rvv10 (spin) | 600 | Co6O8 | 9.227 | 8 | −149.39806 | 0.237 | 0.0001 |
| VASP | r2scan+rvv10 | 500 | Co6O8 | 9.227 | 8 | −145.11274 |  | 0.6344 |
| VASP | r2scan+rvv10 (spin) | 500 | Co6O8 | 9.227 | 8 | −149.16193 |  | 0.0010 |
| VASP | r2scan+rvv10 (spin) | 500 | Co6O8 | 9.227 | 8 | −149.19754 |  | 0.0037 |
| VASP | r2scan+rvv10 (spin) | 500 | Co12O16 | 9.227 | 8 | −298.32413 |  | 0.0507 |
| VASP | r2scan+rvv10 (spin) | 500 | Co6O8 | 10.530 | 10 | −145.31103 |  | 1.7667 |
| VASP | r2scan+rvv10 (spin) | 500 | Co6O8 | 10.530 | 10 | −145.94015 |  | 1.8756 |
| VASP | r2scan+rvv10 (spin) | 500 | Co6O8 | 10.530 | 18 | −145.72201 |  | 1.2954 |
| VASP | r2scan+rvv10 (spin) | 600 | Co6O8 | 9.227 | 16 | −149.43179 | −0.048 | 0.0045 |
| VASP | r2scan+rvv10 (spin) | 500 | Sn2H8S4O20 | 11.307 | 6 | −269.23940 |  | 0.2194 |
| VASP | r2scan+rvv10 | 600 | Sn2H8S4O20 | 10.469 | 6 | −269.55636 | 0.005 | 0.0175 |
| VASP | r2scan+rvv10 | 600 | Sn2H8S4O20 | 10.469 | 21 | −269.55714 | −0.071 | 0.0162 |
